# HSE06 under pressure for F1-1: KRbTlP3O9

Its self-consistent runs, the preliminary ones and those for corrections included. Energies and band edges depend on the cutoff and k-points, and different programs and functionals share no zero. A gap that is reported also takes in k-points off these meshes
| Program | Functional | Cutoff (eV) | Cell | Å³/atom | k-points | Energy (eV) | Band edges on its mesh (eV) | Pressure (GPa) | Largest force (eV/Å) |
| --- | --- | --- | --- | --- | --- | --- | --- | --- | --- |
| Our DFT code | r2scan+rvv10 | 500 | Rb4K4Tl4P12O36 | 15.484 | 26 | −94700.74306 | 3.6529 8.7794 | 0.010 | 0.0024 |
| Our DFT code | r2scan+rvv10 | 500 | Rb4K4Tl4P12O36 | 15.640 | 26 | −94700.72863 | 3.5290 8.6510 | −0.313 | 0.0010 |
| Our DFT code | r2scan+rvv10 | 500 | Rb4K4Tl4P12O36 | 15.640 | 26 | −94700.72748 | 3.5363 8.6611 | −0.346 | 0.0022 |
| Our DFT code | r2scan+rvv10 | 500 | Rb4K4Tl4P12O36 | 15.640 | 26 | −94700.72802 | 3.5221 8.6536 | −0.331 | 0.0010 |
| Our DFT code | r2scan+rvv10 | 500 | Rb4K4Tl4P12O36 | 15.484 | 26 | −94700.73235 | 3.6487 8.7867 | −0.013 | 0.0021 |
| Our DFT code | r2scan+rvv10 | 500 | Rb4K4Tl4P12O36 | 15.484 | 26 | −94700.73677 | 3.6556 8.7699 | −0.044 | 0.0015 |
| Our DFT code | r2scan+rvv10 | 500 | Rb4K4Tl4P12O36 | 15.484 | 26 | −94700.72787 | 3.6532 8.7816 | 0.067 | 0.0017 |
| Our DFT code | r2scan+rvv10 | 500 | Rb4K4Tl4P12O36 | 15.178 | 26 | −94700.70599 | 3.9085 9.0326 | 0.705 | 0.0012 |
| Our DFT code | r2scan+rvv10 | 500 | Rb4K4Tl4P12O36 | 15.797 | 26 | −94700.70406 | 3.4072 8.5343 | −0.609 | 0.0015 |
| Our DFT code | r2scan+rvv10 | 500 | Rb4K4Tl4P12O36 | 15.178 | 26 | −94700.70610 | 3.9085 9.0323 | 0.703 | 0.0010 |
| Our DFT code | r2scan+rvv10 | 500 | Rb4K4Tl4P12O36 | 15.797 | 26 | −94700.70398 | 3.4072 8.5345 | −0.608 | 0.0016 |
| Our DFT code | hse06 | 500 | Rb4K4Tl4P12O36 | 15.484 | 4 | −94558.15748 | 3.1744 9.1298 |  |  |
| Our DFT code | r2scan+rvv10 | 500 | Rb4K4Tl4P12O36 | 15.178 | 7 | −94700.70603 | 3.8853 9.0276 |  |  |
| Our DFT code | r2scan+rvv10 | 500 | Rb4K4Tl4P12O36 | 15.484 | 7 | −94700.74300 | 3.6306 8.7733 |  |  |
| Our DFT code | r2scan+rvv10 | 500 | Rb4K4Tl4P12O36 | 15.797 | 7 | −94700.70409 | 3.3862 8.5271 |  |  |
| Our DFT code | hse06 | 500 | Rb4K4Tl4P12O36 | 15.178 | 4 | −94557.85275 | 3.4427 9.3735 |  |  |
| Our DFT code | hse06 | 500 | Rb4K4Tl4P12O36 | 15.484 | 4 | −94558.15162 | 3.1768 9.1278 |  |  |
| Our DFT code | hse06 | 500 | Rb4K4Tl4P12O36 | 15.797 | 4 | −94558.37260 | 2.9200 8.8897 |  |  |
